# Local structure and the atoms' vibrations: CeV3SbF20, polymorph S17

The nominal charges in CeV3SbF20 are Ce +3, V +4, Sb +5 and F -1.

Local structure and the atoms' vibrations of polymorph S17: near contacts, from the learned potential's harmonic phonons
| Pair | Contacts in the primitive cell | Mean length (Å) | Static variance (Å²) | Thermal σ² at 20 K (Å²) | At 300 K | Range of lengths (Å) | Range of σ² at 300 K |
| --- | --- | --- | --- | --- | --- | --- | --- |
| V–F | 36 | 1.854 | 0.0108 | 0.0023 | 0.0031 | 1.677 to 2.010 | 0.0016 to 0.0056 |
| Sb–F | 12 | 1.886 | 0.0021 | 0.0017 | 0.0020 | 1.846 to 1.967 | 0.0016 to 0.0026 |
| Ce–F | 14 | 2.356 | 0.0016 | 0.0030 | 0.0064 | 2.317 to 2.444 | 0.0054 to 0.0090 |

The atoms' vibrations in S17, where β is the reduced partition function ratio for a nominal isotope one unit heavier than the element's mean mass
| Element | Kinetic energy at 300 K (meV) | Mean force constant (N/m) | 1000 ln β per mass unit at 300 K | At 600 K |
| --- | --- | --- | --- | --- |
| F | 48.45 | 164 | 18.70 | 5.09 |
| V | 51.38 | 582 | 9.38 | 2.58 |
| Sb | 46.59 | 860 | 2.46 | 0.68 |
| Ce | 40.76 | 228 | 0.54 | 0.14 |

Limits and warnings
The motion is harmonic, so the peaks are symmetric. These values have no error bar of their own.
With the force constants interpolated between the supercell's own wave vectors, S17 has imaginary modes down to 0.49i THz, which are left out of any sum that meets them. At q = (1/2, −1/2, 1/2) in the conventional cell's reciprocal axes, interpolation gives 0.49i THz, and a supercell that holds that wave vector gives 0.39i THz. So the structure may distort when cold, and values that hang on the lowest modes are unsure.
The potential has no spins, so magnetic order, its heat capacity and its coupling to the lattice are left out.
In S17 56% of the rms force at 600 K isn't harmonic, so its values at that temperature and above are rough.
For F in S17 41% of the rms force isn't harmonic at 300 K, so that element's motion is rough from there.
No separate long-range electric term is added to the phonons, so the splitting of longitudinal from transverse optical modes is missing at Γ and rough near it.

Wall time and hardware
The phonons, the pair distributions and the neutron spectra together, in the learned potential, for S17 (50 atoms in the cell): 38 s on one H100 and 20 CPU cores, both shared with up to five other calculations.
